# A comparison of methods: Cs2KZn6H12Au3N6O30 (part 1 of 2)

The nominal charges in Cs2KZn6H12Au3N6O30 are Cs +1, K +1, Zn +2, H +1, Au +1, N +5 and O -2.

VASP's OUTCAR for polymorph F1, relaxed in r2SCAN+D3(BJ)
  FREE ENERGIE OF THE ION-ELECTRON SYSTEM (eV)
  ---------------------------------------------------
  free  energy   TOTEN  =      -600.91343170 eV
  energy  without entropy=     -600.91343170  energy(sigma->0) =     -600.91343170
 Edisp (eV)   -3.12398
  in kB      -3.14402    -3.08221    -3.10376    -0.02308    -0.01742     0.15355
  external pressure =       -3.11 kB  Pullay stress =        0.00 kB
 VOLUME and BASIS-vectors are now :
 -----------------------------------------------------------------------------
  energy-cutoff  :      600.00
  volume of cell :      769.49
      direct lattice vectors                 reciprocal lattice vectors
     8.529940388  0.008395586  0.020961326     0.117129107  0.047728063  0.023614698
    -3.238203504  7.941533411  0.010750784    -0.000182576  0.125813458  0.023905169
    -1.408251250 -2.157895171 11.346296677    -0.000216213 -0.000207384  0.088068207
  length of vectors
     8.529970275  8.576364640 11.635210846     0.128665651  0.128064502  0.088068717

VASP's OUTCAR for polymorph F1, relaxed in r2SCAN+D4
  FREE ENERGIE OF THE ION-ELECTRON SYSTEM (eV)
  ---------------------------------------------------
  free  energy   TOTEN  =      -600.49122754 eV
  energy  without entropy=     -600.49122754  energy(sigma->0) =     -600.49122754
  Edisp (eV):   -2.69617
  in kB      -1.44197    -1.36915    -1.40357     0.05079     0.01746    -0.18213
  external pressure =       -1.40 kB  Pullay stress =        0.00 kB
 VOLUME and BASIS-vectors are now :
 -----------------------------------------------------------------------------
  energy-cutoff  :      600.00
  volume of cell :      771.36
      direct lattice vectors                 reciprocal lattice vectors
     8.535897595  0.012373031  0.026510476     0.117010296  0.047640437  0.023486610
    -3.236766050  7.943703705  0.012493843    -0.000256233  0.125744002  0.023814779
    -1.402907840 -2.154084551 11.358650297    -0.000272814 -0.000249501  0.087957618
  length of vectors
     8.535947730  8.577834173 11.645907746     0.128501523  0.127979543  0.087958395

VASP's OUTCAR for polymorph F1, relaxed in r2SCAN+rVV10
  FREE ENERGIE OF THE ION-ELECTRON SYSTEM (eV)
  ---------------------------------------------------
  free  energy   TOTEN  =      -585.03165189 eV
  energy  without entropy=     -585.03165189  energy(sigma->0) =     -585.03165189
  in kB      -3.26234    -3.17113    -3.06204    -0.06622    -0.14438    -0.00526
  external pressure =       -3.17 kB  Pullay stress =        0.00 kB
 VOLUME and BASIS-vectors are now :
 -----------------------------------------------------------------------------
  energy-cutoff  :      600.00
  volume of cell :      759.52
      direct lattice vectors                 reciprocal lattice vectors
     8.502160993 -0.022435080 -0.037015771     0.117845413  0.047866769  0.023416546
    -3.214730136  7.927096106 -0.025762706     0.000436830  0.126403848  0.023722767
    -1.385675678 -2.115559981 11.298017312     0.000387094  0.000445063  0.088641920
  length of vectors
     8.502271170  8.554180629 11.577602788     0.129333304  0.128611404  0.088643882

VASP's OUTCAR for polymorph S16, relaxed in r2SCAN+D3(BJ)
  FREE ENERGIE OF THE ION-ELECTRON SYSTEM (eV)
  ---------------------------------------------------
  free  energy   TOTEN  =      -600.76996660 eV
  energy  without entropy=     -600.76996660  energy(sigma->0) =     -600.76996660
 Edisp (eV)   -3.16868
  in kB      -2.93513    -2.90390    -3.03051     0.01179    -0.06794    -0.00109
  external pressure =       -2.96 kB  Pullay stress =        0.00 kB
 VOLUME and BASIS-vectors are now :
 -----------------------------------------------------------------------------
  energy-cutoff  :      600.00
  volume of cell :      758.06
      direct lattice vectors                 reciprocal lattice vectors
     8.313305059 -0.007909270 -0.004555896     0.120234991 -0.059415892  0.004411411
     4.027055421  8.146077674 -0.042277588     0.000100894  0.122559822 -0.028664436
     0.881216302  2.612969708 11.175311994     0.000049399  0.000439437  0.089376318
  length of vectors
     8.313310070  9.087218729 11.510506116     0.134187041  0.125867271  0.089377412

VASP's OUTCAR for polymorph S16, relaxed in r2SCAN+D4
  FREE ENERGIE OF THE ION-ELECTRON SYSTEM (eV)
  ---------------------------------------------------
  free  energy   TOTEN  =      -600.33661041 eV
  energy  without entropy=     -600.33661041  energy(sigma->0) =     -600.33661041
  Edisp (eV):   -2.71794
  in kB      -2.65796    -2.66500    -2.80408    -0.05384    -0.02964    -0.01368
  external pressure =       -2.71 kB  Pullay stress =        0.00 kB
 VOLUME and BASIS-vectors are now :
 -----------------------------------------------------------------------------
  energy-cutoff  :      600.00
  volume of cell :      762.99
      direct lattice vectors                 reciprocal lattice vectors
     8.320034850 -0.011667102 -0.011373808     0.120114674 -0.059261497  0.004368460
     4.026639098  8.156809374 -0.062655375     0.000132841  0.122314045 -0.028293557
     0.871636114  2.593443985 11.215642140     0.000122551  0.000623201  0.089007560
  length of vectors
     8.320050805  9.096773454 11.544536796     0.134009490  0.125543892  0.089009826

VASP's OUTCAR for polymorph S16, relaxed in r2SCAN+rVV10
  FREE ENERGIE OF THE ION-ELECTRON SYSTEM (eV)
  ---------------------------------------------------
  free  energy   TOTEN  =      -584.91372441 eV
  energy  without entropy=     -584.91372441  energy(sigma->0) =     -584.91372441
  in kB      -1.81386    -1.99478    -1.86373     0.00427     0.09262     0.00569
  external pressure =       -1.89 kB  Pullay stress =        0.00 kB
 VOLUME and BASIS-vectors are now :
 -----------------------------------------------------------------------------
  energy-cutoff  :      600.00
  volume of cell :      743.41
      direct lattice vectors                 reciprocal lattice vectors
     8.284942550  0.006712250  0.001933219     0.120748170 -0.059686470  0.004646070
     4.014460704  8.122287557  0.011169025    -0.000092941  0.123204485 -0.029469774
     0.882074315  2.645032775 11.055324689    -0.000021021 -0.000114034  0.090483111
  length of vectors
     8.284945495  9.060219349 11.401511191     0.134774557  0.126679996  0.090483185

VASP's OUTCAR for polymorph F2, relaxed in r2SCAN+D3(BJ)
  FREE ENERGIE OF THE ION-ELECTRON SYSTEM (eV)
  ---------------------------------------------------
  free  energy   TOTEN  =      -600.75868169 eV
  energy  without entropy=     -600.75868169  energy(sigma->0) =     -600.75868169
 Edisp (eV)   -3.19407
  in kB      -2.29368    -2.22817    -2.12342     0.06625    -0.00928    -0.08848
  external pressure =       -2.22 kB  Pullay stress =        0.00 kB
 VOLUME and BASIS-vectors are now :
 -----------------------------------------------------------------------------
  energy-cutoff  :      600.00
  volume of cell :      751.52
      direct lattice vectors                 reciprocal lattice vectors
     8.248295711 -0.007150324  0.009025633     0.121241857  0.050201564  0.035484181
    -3.178940454  7.683042662 -0.007894017     0.000098045  0.130211263  0.013556044
    -2.960899656 -1.232546151 11.860516669    -0.000092198  0.000048462  0.084295379
  length of vectors
     8.248303748  8.314738076 12.286494718     0.135937162  0.130915045  0.084295443

VASP's OUTCAR for polymorph F2, relaxed in r2SCAN+D4
  FREE ENERGIE OF THE ION-ELECTRON SYSTEM (eV)
  ---------------------------------------------------
  free  energy   TOTEN  =      -600.32490343 eV
  energy  without entropy=     -600.32490343  energy(sigma->0) =     -600.32490343
  Edisp (eV):   -2.74336
  in kB      -1.70256    -1.49700    -1.52331     0.00049    -0.00117     0.03093
  external pressure =       -1.57 kB  Pullay stress =        0.00 kB
 VOLUME and BASIS-vectors are now :
 -----------------------------------------------------------------------------
  energy-cutoff  :      600.00
  volume of cell :      755.93
      direct lattice vectors                 reciprocal lattice vectors
     8.267784839 -0.010928530  0.012676392     0.120963525  0.050192430  0.035351669
    -3.189960029  7.694266517 -0.009196760     0.000151162  0.130045739  0.013524030
    -2.962117043 -1.232589920 11.885571764    -0.000128895  0.000047094  0.084108385
  length of vectors
     8.267801780  8.329325712 12.310980117     0.135651004  0.130747147  0.084108497

VASP's OUTCAR for polymorph F2, relaxed in r2SCAN+rVV10
  FREE ENERGIE OF THE ION-ELECTRON SYSTEM (eV)
  ---------------------------------------------------
  free  energy   TOTEN  =      -584.90383228 eV
  energy  without entropy=     -584.90383228  energy(sigma->0) =     -584.90383228
  in kB      -4.05835    -3.95610    -3.86225     0.04316     0.04697    -0.05557
  external pressure =       -3.96 kB  Pullay stress =        0.00 kB
 VOLUME and BASIS-vectors are now :
 -----------------------------------------------------------------------------
  energy-cutoff  :      600.00
  volume of cell :      742.92
      direct lattice vectors                 reciprocal lattice vectors
     8.213233807 -0.028025937  0.004401246     0.121600964 -0.050656483 -0.035636711
     3.184931535  7.650092360 -0.006623179     0.000438280  0.130546513  0.013403478
     2.951830816 -1.222473088 11.810059095    -0.000045071  0.000092090  0.084694379
  length of vectors
     8.213282803  8.286600381 12.234592001     0.136465560  0.131233522  0.084694441

VASP's OUTCAR for polymorph F3, relaxed in r2SCAN+D3(BJ)
  FREE ENERGIE OF THE ION-ELECTRON SYSTEM (eV)
  ---------------------------------------------------
  free  energy   TOTEN  =      -600.77929186 eV
  energy  without entropy=     -600.77929186  energy(sigma->0) =     -600.77929186
 Edisp (eV)   -3.11924
  in kB      -3.38908    -3.27072    -3.24026     0.07807    -0.10495     0.02287
  external pressure =       -3.30 kB  Pullay stress =        0.00 kB
 VOLUME and BASIS-vectors are now :
 -----------------------------------------------------------------------------
  energy-cutoff  :      600.00
  volume of cell :      765.02
      direct lattice vectors                 reciprocal lattice vectors
     8.227569623  0.012876755 -0.005271398     0.121628876 -0.052018104  0.007630239
     3.311026181  7.740921696 -0.006333195    -0.000218931  0.129255983 -0.025965450
     0.278788224  2.414769714 12.018370492     0.000053232  0.000045297  0.083195619
  length of vectors
     8.227581388  8.419311325 12.261731726     0.132505423  0.131838392  0.083195649

VASP's OUTCAR for polymorph F3, relaxed in r2SCAN+D4
  FREE ENERGIE OF THE ION-ELECTRON SYSTEM (eV)
  ---------------------------------------------------
  free  energy   TOTEN  =      -600.36550635 eV
  energy  without entropy=     -600.36550635  energy(sigma->0) =     -600.36550635
  Edisp (eV):   -2.69842
  in kB      -1.69035    -1.65508    -1.48558     0.04228    -0.05258     0.06948
  external pressure =       -1.61 kB  Pullay stress =        0.00 kB
 VOLUME and BASIS-vectors are now :
 -----------------------------------------------------------------------------
  energy-cutoff  :      600.00
  volume of cell :      766.96
      direct lattice vectors                 reciprocal lattice vectors
     8.234503796  0.016188574 -0.007148411     0.121549135 -0.052022479  0.007643619
     3.316917245  7.748678818 -0.008233778    -0.000276397  0.129145026 -0.025924263
     0.277261448  2.415112367 12.028234450     0.000072048  0.000057488  0.083124518
  length of vectors
     8.234522812  8.428762141 12.271432909     0.132434721  0.131721607  0.083124569

VASP's OUTCAR for polymorph F3, relaxed in r2SCAN+rVV10
  FREE ENERGIE OF THE ION-ELECTRON SYSTEM (eV)
  ---------------------------------------------------
  free  energy   TOTEN  =      -584.90216491 eV
  energy  without entropy=     -584.90216491  energy(sigma->0) =     -584.90216491
  in kB      -2.11813    -2.03828    -2.06990    -0.02509     0.00198     0.01623
  external pressure =       -2.08 kB  Pullay stress =        0.00 kB
 VOLUME and BASIS-vectors are now :
 -----------------------------------------------------------------------------
  energy-cutoff  :      600.00
  volume of cell :      754.66
      direct lattice vectors                 reciprocal lattice vectors
     8.196638751  0.000477085  0.000675905     0.122003633 -0.052075963  0.007607470
     3.286080521  7.699151003  0.003541731    -0.000005407  0.129898771 -0.026113698
     0.280504533  2.404300615 11.959783567    -0.000006893 -0.000035525  0.083620857
  length of vectors
     8.196638793  8.371096935 12.202285327     0.132870862  0.132497608  0.083620864

VASP's OUTCAR for polymorph S22, relaxed in r2SCAN+D3(BJ)
  FREE ENERGIE OF THE ION-ELECTRON SYSTEM (eV)
  ---------------------------------------------------
  free  energy   TOTEN  =      -600.78852389 eV
  energy  without entropy=     -600.78852389  energy(sigma->0) =     -600.78852389
 Edisp (eV)   -3.19059
  in kB      -2.14838    -2.13365    -2.22863     0.02396     0.06660    -0.05494
  external pressure =       -2.17 kB  Pullay stress =        0.00 kB
 VOLUME and BASIS-vectors are now :
 -----------------------------------------------------------------------------
  energy-cutoff  :      600.00
  volume of cell :      753.75
      direct lattice vectors                 reciprocal lattice vectors
     8.427281358  0.024208011  0.005172164     0.118474996  0.059478342  0.026685999
    -3.880124093  7.721066622  0.017291687    -0.000385631  0.129269833  0.023289374
    -1.556095362 -2.087500310 11.561097841    -0.000052426 -0.000219955  0.086450204
  length of vectors
     8.427317714  8.641211244 11.850657096     0.135226256  0.131351564  0.086450499

VASP's OUTCAR for polymorph S22, relaxed in r2SCAN+D4
  FREE ENERGIE OF THE ION-ELECTRON SYSTEM (eV)
  ---------------------------------------------------
  free  energy   TOTEN  =      -600.35811850 eV
  energy  without entropy=     -600.35811850  energy(sigma->0) =     -600.35811850
  Edisp (eV):   -2.73636
  in kB      -2.28778    -2.09930    -1.99328     0.03592     0.00372     0.01110
  external pressure =       -2.13 kB  Pullay stress =        0.00 kB
 VOLUME and BASIS-vectors are now :
 -----------------------------------------------------------------------------
  energy-cutoff  :      600.00
  volume of cell :      759.40
      direct lattice vectors                 reciprocal lattice vectors
     8.447751370  0.034816799  0.007591253     0.118107146  0.059139040  0.026498960
    -3.879866769  7.736113049  0.027687506    -0.000551976  0.128904588  0.023040860
    -1.559208192 -2.077642792 11.586244760    -0.000076064 -0.000346789  0.086236819
  length of vectors
     8.447826528  8.654569767 11.873870364     0.134717924  0.130948763  0.086237550

VASP's OUTCAR for polymorph S22, relaxed in r2SCAN+rVV10
  FREE ENERGIE OF THE ION-ELECTRON SYSTEM (eV)
  ---------------------------------------------------
  free  energy   TOTEN  =      -584.93117580 eV
  energy  without entropy=     -584.93117580  energy(sigma->0) =     -584.93117580
  in kB      -3.31614    -3.48513    -3.60484    -0.01969     0.05395    -0.02752
  external pressure =       -3.47 kB  Pullay stress =        0.00 kB
 VOLUME and BASIS-vectors are now :
 -----------------------------------------------------------------------------
  energy-cutoff  :      600.00
  volume of cell :      744.17
      direct lattice vectors                 reciprocal lattice vectors
     8.382441158 -0.091745501 -0.054350895     0.120110599  0.059070092  0.025769779
    -3.797737940  7.735405161 -0.030365792     0.001571782  0.130136651  0.022739584
    -1.496052976 -2.002384478 11.562879711     0.000568703  0.000619414  0.086664494
  length of vectors
     8.383119409  8.617437470 11.829957959     0.136308155  0.132117777  0.086668573

VASP's OUTCAR for polymorph S34, relaxed in r2SCAN+D3(BJ)
  FREE ENERGIE OF THE ION-ELECTRON SYSTEM (eV)
  ---------------------------------------------------
  free  energy   TOTEN  =      -600.77998147 eV
  energy  without entropy=     -600.77998147  energy(sigma->0) =     -600.77998147
 Edisp (eV)   -3.17502
  in kB      -1.70699    -1.74852    -1.65367    -0.00751    -0.01335     0.02989
  external pressure =       -1.70 kB  Pullay stress =        0.00 kB
 VOLUME and BASIS-vectors are now :
 -----------------------------------------------------------------------------
  energy-cutoff  :      600.00
  volume of cell :      760.05
      direct lattice vectors                 reciprocal lattice vectors
     7.921830256  0.005878525  0.014238498     0.126153215  0.061767732  0.019141399
    -3.731563292  7.622196714 -0.002982859    -0.000144353  0.131135346  0.026172651
    -0.679098781 -2.511615780 12.580444410    -0.000142814 -0.000038816  0.079472989
  length of vectors
     7.921845233  8.486604518 12.846671574     0.141761347  0.133721754  0.079473127

VASP's OUTCAR for polymorph S34, relaxed in r2SCAN+D4
  FREE ENERGIE OF THE ION-ELECTRON SYSTEM (eV)
  ---------------------------------------------------
  free  energy   TOTEN  =      -600.35254324 eV
  energy  without entropy=     -600.35254324  energy(sigma->0) =     -600.35254324
  Edisp (eV):   -2.73586
  in kB      -0.05698    -0.09567    -0.07994     0.03368     0.00462    -0.00241
  external pressure =       -0.08 kB  Pullay stress =        0.00 kB
 VOLUME and BASIS-vectors are now :
 -----------------------------------------------------------------------------
  energy-cutoff  :      600.00
  volume of cell :      762.67
      direct lattice vectors                 reciprocal lattice vectors
     7.929163392  0.008915144  0.021269366     0.125996474  0.061637823  0.018987774
    -3.732100848  7.630205246 -0.004091774    -0.000217267  0.130965801  0.026101752
    -0.669541816 -2.511355544 12.595178139    -0.000212840 -0.000061541  0.079371878
  length of vectors
     7.929196930  8.494034706 12.860548405     0.141544581  0.133541715  0.079372187

VASP's OUTCAR for polymorph S34, relaxed in r2SCAN+rVV10
  FREE ENERGIE OF THE ION-ELECTRON SYSTEM (eV)
  ---------------------------------------------------
  free  energy   TOTEN  =      -584.89606918 eV
  energy  without entropy=     -584.89606918  energy(sigma->0) =     -584.89606918
  in kB      -2.48358    -2.45487    -2.42953     0.03182     0.02858     0.05976
  external pressure =       -2.46 kB  Pullay stress =        0.00 kB
 VOLUME and BASIS-vectors are now :
 -----------------------------------------------------------------------------
  energy-cutoff  :      600.00
  volume of cell :      751.72
      direct lattice vectors                 reciprocal lattice vectors
     7.892773672 -0.065049369 -0.043985143     0.127306368  0.061029322  0.018879830
    -3.660836797  7.625490398  0.035452081     0.001232799  0.131607362  0.026582327
    -0.648301945 -2.526403270 12.538123408     0.000443119 -0.000158028  0.079747822
  length of vectors
     7.893164280  8.458787544 12.806543152     0.142435731  0.134270763  0.079749210

VASP's OUTCAR for polymorph S23, relaxed in r2SCAN+D3(BJ)
  FREE ENERGIE OF THE ION-ELECTRON SYSTEM (eV)
  ---------------------------------------------------
  free  energy   TOTEN  =      -600.85331565 eV
  energy  without entropy=     -600.85331565  energy(sigma->0) =     -600.85331565
 Edisp (eV)   -3.15889
  in kB      -2.44280    -2.43699    -2.43910     0.01800    -0.00074     0.00346
  external pressure =       -2.44 kB  Pullay stress =        0.00 kB
 VOLUME and BASIS-vectors are now :
 -----------------------------------------------------------------------------
  energy-cutoff  :      600.00
  volume of cell :      764.59
      direct lattice vectors                 reciprocal lattice vectors
     7.946661538  0.011464411  0.006572940     0.125735575  0.060176901  0.020089411
    -3.607453960  7.536428062  0.003305868    -0.000210913  0.132577477  0.023753191
    -0.943507773 -2.286770742 12.755141120    -0.000064739 -0.000065372  0.078383251
  length of vectors
     7.946672526  8.355326620 12.992811564     0.140834224  0.134688700  0.078383305

VASP's OUTCAR for polymorph S23, relaxed in r2SCAN+D4
  FREE ENERGIE OF THE ION-ELECTRON SYSTEM (eV)
  ---------------------------------------------------
  free  energy   TOTEN  =      -600.42598120 eV
  energy  without entropy=     -600.42598120  energy(sigma->0) =     -600.42598120
  Edisp (eV):   -2.72619
  in kB      -0.78043    -0.78561    -0.69542    -0.00220     0.04117     0.08286
  external pressure =       -0.75 kB  Pullay stress =        0.00 kB
 VOLUME and BASIS-vectors are now :
 -----------------------------------------------------------------------------
  energy-cutoff  :      600.00
  volume of cell :      766.18
      direct lattice vectors                 reciprocal lattice vectors
     7.951648219  0.012539997  0.010574909     0.125638699  0.060091808  0.020019978
    -3.608705639  7.544510201  0.001489766    -0.000240421  0.132427022  0.023745850
    -0.937996194 -2.289498826 12.758692426    -0.000104106 -0.000065269  0.078358572
  length of vectors
     7.951665139  8.363156867 12.996379271     0.140701484  0.134539359  0.078358668

VASP's OUTCAR for polymorph S23, relaxed in r2SCAN+rVV10
  FREE ENERGIE OF THE ION-ELECTRON SYSTEM (eV)
  ---------------------------------------------------
  free  energy   TOTEN  =      -584.96779196 eV
  energy  without entropy=     -584.96779196  energy(sigma->0) =     -584.96779196
  in kB      -2.43467    -2.51780    -2.38715     0.07024     0.04394     0.00389
  external pressure =       -2.45 kB  Pullay stress =        0.00 kB
 VOLUME and BASIS-vectors are now :
 -----------------------------------------------------------------------------
  energy-cutoff  :      600.00
  volume of cell :      753.51
      direct lattice vectors                 reciprocal lattice vectors
     7.915032722 -0.097869709 -0.015144571     0.127111919  0.059174375  0.020047914
    -3.511215350  7.542325880  0.000244588     0.001694827  0.133373323  0.023863278
    -0.950754364 -2.260033691 12.698991746     0.000151559  0.000068001  0.078769858
  length of vectors
     7.915652268  8.319574086 12.933525332     0.141636737  0.135501925  0.078770033

VASP's OUTCAR for polymorph S26, relaxed in r2SCAN+D3(BJ)
  FREE ENERGIE OF THE ION-ELECTRON SYSTEM (eV)
  ---------------------------------------------------
  free  energy   TOTEN  =      -600.82936767 eV
  energy  without entropy=     -600.82936767  energy(sigma->0) =     -600.82936767
 Edisp (eV)   -3.15966
  in kB      -2.04091    -2.20694    -2.20129     0.03349    -0.07771    -0.03288
  external pressure =       -2.15 kB  Pullay stress =        0.00 kB
 VOLUME and BASIS-vectors are now :
 -----------------------------------------------------------------------------
  energy-cutoff  :      600.00
  volume of cell :      763.82
      direct lattice vectors                 reciprocal lattice vectors
     7.850547927  0.003553727  0.016169588     0.127316562  0.058084175  0.017861564
    -3.451757920  7.568704093 -0.008732910    -0.000108077  0.132100771  0.023439717
    -0.762329815 -2.280913604 12.851181243    -0.000160265  0.000016685  0.077807313
  length of vectors
     7.850565383  8.318653175 13.074271412     0.141075561  0.134164249  0.077807480

VASP's OUTCAR for polymorph S26, relaxed in r2SCAN+D4
  FREE ENERGIE OF THE ION-ELECTRON SYSTEM (eV)
  ---------------------------------------------------
  free  energy   TOTEN  =      -600.40410901 eV
  energy  without entropy=     -600.40410901  energy(sigma->0) =     -600.40410901
  Edisp (eV):   -2.72527
  in kB      -1.79924    -1.73487    -1.68896     0.01782    -0.03296    -0.04736
  external pressure =       -1.74 kB  Pullay stress =        0.00 kB
 VOLUME and BASIS-vectors are now :
 -----------------------------------------------------------------------------
  energy-cutoff  :      600.00
  volume of cell :      765.86
      direct lattice vectors                 reciprocal lattice vectors
     7.853190165  0.002304153  0.025896235     0.127261441  0.058029401  0.017685847
    -3.454125234  7.579047867 -0.013041724    -0.000115924  0.131930156  0.023415869
    -0.746320388 -2.283782463 12.863637991    -0.000256312  0.000016936  0.077726642
  length of vectors
     7.853233200  8.329052634 13.086093337     0.140981115  0.133992099  0.077727067

VASP's OUTCAR for polymorph S26, relaxed in r2SCAN+rVV10
  FREE ENERGIE OF THE ION-ELECTRON SYSTEM (eV)
  ---------------------------------------------------
  free  energy   TOTEN  =      -584.94696227 eV
  energy  without entropy=     -584.94696227  energy(sigma->0) =     -584.94696227
  in kB      -2.47814    -2.43861    -2.48581    -0.02697    -0.01986    -0.01469
  external pressure =       -2.47 kB  Pullay stress =        0.00 kB
 VOLUME and BASIS-vectors are now :
 -----------------------------------------------------------------------------
  energy-cutoff  :      600.00
  volume of cell :      751.19
      direct lattice vectors                 reciprocal lattice vectors
     7.809948519 -0.042158614 -0.028379799     0.128418313  0.057753739  0.017815356
    -3.396650360  7.546283885  0.020544066     0.000803021  0.132812504  0.023691543
    -0.749560323 -2.274703266 12.777173201     0.000283943 -0.000085267  0.078266050
  length of vectors
     7.810113868  8.275509422 12.999702713     0.141930069  0.134911435  0.078266611

VASP's OUTCAR for polymorph S113, relaxed in r2SCAN+D3(BJ)
  FREE ENERGIE OF THE ION-ELECTRON SYSTEM (eV)
  ---------------------------------------------------
  free  energy   TOTEN  =      -600.36451107 eV
  energy  without entropy=     -600.36451107  energy(sigma->0) =     -600.36451107
 Edisp (eV)   -3.05185
  in kB      -1.83578    -1.74243    -1.77812     0.07413     0.08306    -0.00924
  external pressure =       -1.79 kB  Pullay stress =        0.00 kB
 VOLUME and BASIS-vectors are now :
 -----------------------------------------------------------------------------
  energy-cutoff  :      600.00
  volume of cell :      785.15
      direct lattice vectors                 reciprocal lattice vectors
     8.805304504 -0.007154340 -0.008272659     0.113519502 -0.064414800  0.004185335
     4.363113985  7.688899124 -0.004688928     0.000096009  0.129996909 -0.010233438
     0.090374485  0.912423818 11.591504987     0.000081056  0.000006614  0.086268922
  length of vectors
     8.805311296  8.840585692 11.627711410     0.130588900  0.130399114  0.086268960

VASP's OUTCAR for polymorph S113, relaxed in r2SCAN+D4
  FREE ENERGIE OF THE ION-ELECTRON SYSTEM (eV)
  ---------------------------------------------------
  free  energy   TOTEN  =      -599.96339642 eV
  energy  without entropy=     -599.96339642  energy(sigma->0) =     -599.96339642
  Edisp (eV):   -2.63163
  in kB      -2.26562    -2.21378    -2.18190    -0.03694     0.02173    -0.02196
  external pressure =       -2.22 kB  Pullay stress =        0.00 kB
 VOLUME and BASIS-vectors are now :
 -----------------------------------------------------------------------------
  energy-cutoff  :      600.00
  volume of cell :      790.41
      direct lattice vectors                 reciprocal lattice vectors
     8.815580986 -0.010251297 -0.006589761     0.113363943 -0.064211012  0.004137523
     4.365522270  7.706933814 -0.005510579     0.000143176  0.129664911 -0.010175324
     0.092379712  0.912212844 11.625695983     0.000064326  0.000025065  0.086013878
  length of vectors
     8.815589410  8.857462609 11.661795461     0.130351665  0.130063627  0.086013905

VASP's OUTCAR for polymorph S113, relaxed in r2SCAN+rVV10
  FREE ENERGIE OF THE ION-ELECTRON SYSTEM (eV)
  ---------------------------------------------------
  free  energy   TOTEN  =      -584.43363578 eV
  energy  without entropy=     -584.43363578  energy(sigma->0) =     -584.43363578
  in kB      -2.53320    -2.56046    -2.45519    -0.08027    -0.01355    -0.09700
  external pressure =       -2.52 kB  Pullay stress =        0.00 kB
 VOLUME and BASIS-vectors are now :
 -----------------------------------------------------------------------------
  energy-cutoff  :      600.00
  volume of cell :      775.23
      direct lattice vectors                 reciprocal lattice vectors
     8.796523428  0.015033599 -0.020260791     0.113800822 -0.064721837  0.003879151
     4.351899715  7.651123863 -0.014172307    -0.000247461  0.130821301 -0.010368991
     0.126846581  0.914026283 11.528866810     0.000199689  0.000047075  0.086732864
  length of vectors
     8.796559607  8.802211560 11.565738369     0.130975536  0.131231817  0.086733107

VASP's OUTCAR for polymorph S142, relaxed in r2SCAN+D3(BJ)
  FREE ENERGIE OF THE ION-ELECTRON SYSTEM (eV)
  ---------------------------------------------------
  free  energy   TOTEN  =      -600.26595598 eV
  energy  without entropy=     -600.26595598  energy(sigma->0) =     -600.26595598
 Edisp (eV)   -2.94824
  in kB       0.32609    -0.03089     0.42544     0.04875    -0.05950     0.00179
  external pressure =        0.24 kB  Pullay stress =        0.00 kB
 VOLUME and BASIS-vectors are now :
 -----------------------------------------------------------------------------
  energy-cutoff  :      600.00
  volume of cell :      806.48
      direct lattice vectors                 reciprocal lattice vectors
     7.561877731 -0.030566720  0.001681250     0.132427092  0.046627314  0.016514564
    -3.162810875  8.988429838 -0.016015981     0.000449181  0.111421886  0.005440086
    -1.279423256 -0.575018262 11.882957488    -0.000018131  0.000143579  0.084159130
  length of vectors
     7.561939696  9.528667278 11.965460648     0.141363970  0.111555515  0.084159254

VASP's OUTCAR for polymorph S142, relaxed in r2SCAN+D4
  FREE ENERGIE OF THE ION-ELECTRON SYSTEM (eV)
  ---------------------------------------------------
  free  energy   TOTEN  =      -599.87709305 eV
  energy  without entropy=     -599.87709305  energy(sigma->0) =     -599.87709305
  Edisp (eV):   -2.54026
  in kB      -0.64367    -0.88148    -0.43969    -0.02947     0.03474    -0.06781
  external pressure =       -0.65 kB  Pullay stress =        0.00 kB
 VOLUME and BASIS-vectors are now :
 -----------------------------------------------------------------------------
  energy-cutoff  :      600.00
  volume of cell :      811.65
      direct lattice vectors                 reciprocal lattice vectors
     7.573785821 -0.039113541  0.003358105     0.132268180  0.046688398  0.016462726
    -3.177873991  9.010369030 -0.021143960     0.000571833  0.111197783  0.005479070
    -1.278188901 -0.580564918 11.915970839    -0.000036261  0.000184154  0.083926067
  length of vectors
     7.573887562  9.554374926 11.998382538     0.141229244  0.111334156  0.083926277

VASP's OUTCAR for polymorph S142, relaxed in r2SCAN+rVV10
  FREE ENERGIE OF THE ION-ELECTRON SYSTEM (eV)
  ---------------------------------------------------
  free  energy   TOTEN  =      -584.29743150 eV
  energy  without entropy=     -584.29743150  energy(sigma->0) =     -584.29743150
  in kB      -1.53347    -1.60355    -1.34672    -0.02267    -0.03689     0.02211
  external pressure =       -1.49 kB  Pullay stress =        0.00 kB
 VOLUME and BASIS-vectors are now :
 -----------------------------------------------------------------------------
  energy-cutoff  :      600.00
  volume of cell :      796.24
      direct lattice vectors                 reciprocal lattice vectors
     7.541203543  0.006610796 -0.001936634     0.132568428  0.046352115  0.016483479
    -3.125846144  8.943814558 -0.010690324    -0.000096670  0.111781477  0.005142931
    -1.277297561 -0.544137341 11.802802318     0.000021665  0.000108851  0.084733005
  length of vectors
     7.541206689  9.474325688 11.884179276     0.141402305  0.111899767  0.084733077

VASP's OUTCAR for polymorph S159, relaxed in r2SCAN+D3(BJ)
  FREE ENERGIE OF THE ION-ELECTRON SYSTEM (eV)
  ---------------------------------------------------
  free  energy   TOTEN  =      -600.28482063 eV
  energy  without entropy=     -600.28482063  energy(sigma->0) =     -600.28482063
 Edisp (eV)   -3.01388
  in kB      -2.58329    -2.46464    -2.53048    -0.10129    -0.06249    -0.02041
  external pressure =       -2.53 kB  Pullay stress =        0.00 kB
 VOLUME and BASIS-vectors are now :
 -----------------------------------------------------------------------------
  energy-cutoff  :      600.00
  volume of cell :      798.86
      direct lattice vectors                 reciprocal lattice vectors
     8.718665457 -0.011250806 -0.001068559     0.114775897  0.060460178  0.011621667
    -4.089671390  7.763237486  0.002493550     0.000168129  0.128896097  0.014669297
    -0.488164859 -1.343459877 11.810300939     0.000010349 -0.000021744  0.084669802
  length of vectors
     8.718672781  8.774581161 11.896486777     0.130245932  0.129728256  0.084669805

VASP's OUTCAR for polymorph S159, relaxed in r2SCAN+D4
  FREE ENERGIE OF THE ION-ELECTRON SYSTEM (eV)
  ---------------------------------------------------
  free  energy   TOTEN  =      -599.89225629 eV
  energy  without entropy=     -599.89225629  energy(sigma->0) =     -599.89225629
  Edisp (eV):   -2.60997
  in kB      -0.84083    -0.65846    -0.65586    -0.04567    -0.04329     0.05702
  external pressure =       -0.72 kB  Pullay stress =        0.00 kB
 VOLUME and BASIS-vectors are now :
 -----------------------------------------------------------------------------
  energy-cutoff  :      600.00
  volume of cell :      801.85
      direct lattice vectors                 reciprocal lattice vectors
     8.728788451 -0.019754200 -0.000663445     0.114701282  0.060521089  0.011578439
    -4.101999996  7.773365454  0.004501185     0.000292577  0.128790343  0.014606750
    -0.486865322 -1.340719725 11.831119297     0.000006321 -0.000045605  0.084517949
  length of vectors
     8.728810829  8.789290911 11.916792817     0.130204634  0.129616338  0.084517961
